# A search under pressure: BaMgZnCd2O5

DFT here is VASP in r²SCAN+rVV10.

S627 at 12 GPa, as DFT relaxed it:
Pmm2; a 3.211, b 4.361, c 17.266, α 90.0, β 90.0, γ 90.0
Ba 1d 0.500 0.500 0.549
Ba 1a 0.000 0.000 0.247
Mg 1d 0.500 0.500 0.953
Mg 1a 0.000 0.000 0.038
Zn 1d 0.500 0.500 0.361
Zn 1a 0.000 0.000 0.436
Cd 1a 0.000 0.000 0.672
Cd 1d 0.500 0.500 0.770
Cd 1a 0.000 0.000 0.864
Cd 1d 0.500 0.500 0.124
O 1b 0.000 0.500 0.675
O 1a 0.000 0.000 0.547
O 1b 0.000 0.500 0.872
O 1c 0.500 0.000 0.766
O 1b 0.000 0.500 0.032
O 1c 0.500 0.000 0.959
O 1d 0.500 0.500 0.249
O 1c 0.500 0.000 0.117
O 1b 0.000 0.500 0.425
O 1c 0.500 0.000 0.371
Ba has 8 O at 2.67–2.76 Å; Mg has 6 O at 2.10–2.18 Å; Zn has 5 O at 1.92–2.19 Å; Cd has 5 or 6 O at 2.16–2.39 Å.

VASP's OSZICAR for S627 at 12 GPa, and the stress from its OUTCAR, to which the script adds a correction for the finite basis (the Pulay stress):
       N       E                     dE             d eps       ncg     rms          rms(c)
DAV:   1    -0.255492454065E+03   -0.25549E+03   -0.49182E+00  7816   0.263E+01    0.294E+00
DAV:   2    -0.255433204454E+03    0.59250E-01   -0.50250E-01  7640   0.199E+01    0.132E+00
DAV:   3    -0.255431750858E+03    0.14536E-02   -0.57548E-02  8712   0.269E+00    0.489E-01
DAV:   4    -0.255431863497E+03   -0.11264E-03   -0.78333E-03  8920   0.738E-01    0.136E-01
DAV:   5    -0.255431879985E+03   -0.16488E-04   -0.79941E-04  8728   0.268E-01    0.456E-02
DAV:   6    -0.255431882735E+03   -0.27501E-05   -0.10464E-04  8352   0.961E-02    0.233E-02
DAV:   7    -0.255431880329E+03    0.24066E-05   -0.14986E-05  5032   0.417E-02
   1 F= -.25543188E+03 E0= -.25543188E+03  d E =-.431121E-11
  in kB     118.82496   118.57658   119.00090     0.00000     0.00000     0.00000
  external pressure =      118.80 kB  Pullay stress =        0.00 kB

S311 at 12 GPa, as DFT relaxed it:
Pmm2; a 3.267, b 4.362, c 17.055, α 90.0, β 90.0, γ 90.0
Ba 1d 0.500 0.500 0.548
Ba 1a 0.000 0.000 0.251
Mg 1a 0.000 0.000 0.056
Mg 1d 0.500 0.500 0.133
Zn 1d 0.500 0.500 0.359
Zn 1a 0.000 0.000 0.437
Cd 1a 0.000 0.000 0.676
Cd 1d 0.500 0.500 0.770
Cd 1a 0.000 0.000 0.869
Cd 1d 0.500 0.500 0.964
O 1b 0.000 0.500 0.676
O 1a 0.000 0.000 0.549
O 1b 0.000 0.500 0.869
O 1c 0.500 0.000 0.770
O 1b 0.000 0.500 0.065
O 1c 0.500 0.000 0.969
O 1d 0.500 0.500 0.246
O 1c 0.500 0.000 0.128
O 1b 0.000 0.500 0.423
O 1c 0.500 0.000 0.375
Ba has 8 O at 2.66–2.73 Å; Mg has 5 or 6 O at 1.93–2.21 Å; Zn has 5 O at 1.92–2.20 Å; Cd has 5 or 6 O at 2.15–2.37 Å.

VASP's OSZICAR for S311 at 12 GPa, and the stress from its OUTCAR, to which the script adds a correction for the finite basis (the Pulay stress):
       N       E                     dE             d eps       ncg     rms          rms(c)
DAV:   1    -0.255548831201E+03   -0.25555E+03   -0.46523E+00  7800   0.227E+01    0.299E+00
DAV:   2    -0.255481583606E+03    0.67248E-01   -0.46807E-01  7720   0.174E+01    0.142E+00
DAV:   3    -0.255478688741E+03    0.28949E-02   -0.59590E-02  8768   0.305E+00    0.483E-01
DAV:   4    -0.255478742858E+03   -0.54117E-04   -0.81529E-03  9264   0.953E-01    0.157E-01
DAV:   5    -0.255478738729E+03    0.41291E-05   -0.10405E-03  8968   0.321E-01    0.503E-02
DAV:   6    -0.255478731022E+03    0.77069E-05   -0.96704E-05  8152   0.897E-02    0.242E-02
DAV:   7    -0.255478731624E+03   -0.60208E-06   -0.33941E-05  6840   0.457E-02
   1 F= -.25547873E+03 E0= -.25547873E+03  d E =-.390072E-13
  in kB     118.42165   118.10638   118.27095     0.00000     0.00000     0.00000
  external pressure =      118.27 kB  Pullay stress =        0.00 kB

S560 at 12 GPa, as DFT relaxed it:
Pmm2; a 3.270, b 4.352, c 17.081, α 90.0, β 90.0, γ 90.0
Ba 1c 0.500 0.000 0.455
Ba 1b 0.000 0.500 0.757
Mg 1c 0.500 0.000 0.643
Mg 1b 0.000 0.500 0.949
Zn 1b 0.000 0.500 0.568
Zn 1c 0.500 0.000 0.869
Cd 1c 0.500 0.000 0.040
Cd 1b 0.000 0.500 0.136
Cd 1c 0.500 0.000 0.234
Cd 1b 0.000 0.500 0.329
O 1a 0.000 0.000 0.135
O 1d 0.500 0.500 0.036
O 1a 0.000 0.000 0.328
O 1d 0.500 0.500 0.235
O 1a 0.000 0.000 0.581
O 1b 0.000 0.500 0.456
O 1c 0.500 0.000 0.756
O 1d 0.500 0.500 0.632
O 1a 0.000 0.000 0.941
O 1d 0.500 0.500 0.878
Ba has 8 O at 2.63–2.72 Å; Mg has 5 or 6 O at 1.94–2.21 Å; Zn has 5 O at 1.93–2.19 Å; Cd has 5 or 6 O at 2.16–2.36 Å.

VASP's OSZICAR for S560 at 12 GPa, and the stress from its OUTCAR, to which the script adds a correction for the finite basis (the Pulay stress):
       N       E                     dE             d eps       ncg     rms          rms(c)
DAV:   1    -0.255508806447E+03   -0.25551E+03   -0.46781E+00  8048   0.253E+01    0.278E+00
DAV:   2    -0.255431511876E+03    0.77295E-01   -0.52221E-01  7696   0.197E+01    0.151E+00
DAV:   3    -0.255428616331E+03    0.28955E-02   -0.68704E-02  8688   0.299E+00    0.476E-01
DAV:   4    -0.255428665666E+03   -0.49335E-04   -0.86754E-03  9312   0.107E+00    0.187E-01
DAV:   5    -0.255428607942E+03    0.57723E-04   -0.10639E-03  8680   0.338E-01    0.445E-02
DAV:   6    -0.255428604154E+03    0.37888E-05   -0.12184E-04  8640   0.119E-01    0.234E-02
DAV:   7    -0.255428600427E+03    0.37262E-05   -0.15231E-05  4992   0.426E-02
   1 F= -.25542860E+03 E0= -.25542860E+03  d E =-.263741E-23
  in kB     118.96980   118.61770   118.83863     0.00000     0.00000     0.00000
  external pressure =      118.81 kB  Pullay stress =        0.00 kB

CdO at 12 GPa, as DFT relaxed it:
Fm-3m; a 4.587, b 4.587, c 4.587, α 90.0, β 90.0, γ 90.0
Cd 4b 0.500 0.000 0.000
O 4a 0.000 0.000 0.000
Cd has 6 O at 2.29 Å.

VASP's OSZICAR for CdO at 12 GPa, and the stress from its OUTCAR, to which the script adds a correction for the finite basis (the Pulay stress):
       N       E                     dE             d eps       ncg     rms          rms(c)
DAV:   1    -0.280798369663E+02   -0.28080E+02   -0.49400E-01  2432   0.421E+00    0.163E+00
DAV:   2    -0.280712494707E+02    0.85875E-02   -0.34061E-02  3696   0.113E+00    0.622E-01
DAV:   3    -0.280709312455E+02    0.31823E-03   -0.24410E-03  2784   0.442E-01    0.150E-01
DAV:   4    -0.280709647058E+02   -0.33460E-04   -0.18046E-04  3248   0.736E-02    0.547E-02
DAV:   5    -0.280709693121E+02   -0.46063E-05   -0.40800E-05  2608   0.513E-02    0.503E-03
DAV:   6    -0.280709698896E+02   -0.57751E-06   -0.13906E-06  3328   0.836E-03
   1 F= -.28070970E+02 E0= -.28070970E+02  d E =-.600686E-11
  in kB     118.23592   118.23592   118.23592     0.00000    -0.00000    -0.00000
  external pressure =      118.24 kB  Pullay stress =        0.00 kB

BaZnO2 at 12 GPa, as DFT relaxed it:
Pmmn (origin choice 1); a 3.620, b 4.018, c 7.514, α 90.0, β 90.0, γ 90.0
Ba 2b 0.000 0.500 0.317
Zn 2b 0.000 0.500 0.909
O 2a 0.500 0.500 0.029
O 2b 0.000 0.500 0.651
Ba has 7 O at 2.51–2.82 Å; Zn has 5 O at 1.94–2.06 Å.

VASP's OSZICAR for BaZnO2 at 12 GPa, and the stress from its OUTCAR, to which the script adds a correction for the finite basis (the Pulay stress):
       N       E                     dE             d eps       ncg     rms          rms(c)
DAV:   1    -0.112832733179E+03   -0.11283E+03   -0.22179E+00  4752   0.180E+01    0.136E+00
DAV:   2    -0.112799773106E+03    0.32960E-01   -0.24670E-01  4776   0.171E+01    0.645E-01
DAV:   3    -0.112798825324E+03    0.94778E-03   -0.33030E-02  5576   0.279E+00    0.364E-01
DAV:   4    -0.112798619369E+03    0.20595E-03   -0.46399E-03  5792   0.102E+00    0.110E-01
DAV:   5    -0.112798592436E+03    0.26933E-04   -0.56377E-04  5464   0.344E-01    0.430E-02
DAV:   6    -0.112798589886E+03    0.25501E-05   -0.98680E-05  5752   0.113E-01    0.212E-02
DAV:   7    -0.112798584663E+03    0.52234E-05   -0.26571E-05  4760   0.877E-02    0.890E-03
DAV:   8    -0.112798580183E+03    0.44796E-05   -0.91156E-06  3656   0.517E-02    0.224E-03
DAV:   9    -0.112798580336E+03   -0.15276E-06   -0.15632E-06  2824   0.210E-02
   1 F= -.11279858E+03 E0= -.11279858E+03  d E =-.281855E-17
  in kB     119.27076   117.74173   118.19357     0.00000     0.00000     0.00000
  external pressure =      118.40 kB  Pullay stress =        0.00 kB

MgO at 12 GPa, as DFT relaxed it:
Fm-3m; a 4.102, b 4.102, c 4.102, α 90.0, β 90.0, γ 90.0
Mg 4b 0.500 0.000 0.000
O 4a 0.000 0.000 0.000
Mg has 6 O at 2.05 Å.

VASP's OSZICAR for MgO at 12 GPa, and the stress from its OUTCAR, to which the script adds a correction for the finite basis (the Pulay stress):
       N       E                     dE             d eps       ncg     rms          rms(c)
DAV:   1    -0.158572283583E+02   -0.15857E+02   -0.31096E-01  3840   0.209E+00    0.312E-01
DAV:   2    -0.158551309161E+02    0.20974E-02   -0.11171E-02  3920   0.379E-01    0.165E-01
DAV:   3    -0.158550975381E+02    0.33378E-04   -0.36614E-04  3872   0.543E-02    0.956E-02
DAV:   4    -0.158551194672E+02   -0.21929E-04   -0.13814E-04  4224   0.857E-02    0.897E-03
DAV:   5    -0.158551229329E+02   -0.34658E-05   -0.84612E-06  3440   0.132E-02    0.600E-03
DAV:   6    -0.158551220033E+02    0.92964E-06   -0.30430E-06  4208   0.837E-03    0.401E-04
DAV:   7    -0.158551217982E+02    0.20512E-06   -0.30909E-08  2304   0.780E-04
   1 F= -.15855122E+02 E0= -.15855122E+02  d E =-.411323E-32
  in kB     118.37123   118.37123   118.37123    -0.00000     0.00000    -0.00000
  external pressure =      118.37 kB  Pullay stress =        0.00 kB
